# More states and competing phases in DFT: BaReMo5

DFT here is VASP in r²SCAN+rVV10.

S837, as DFT relaxed it:
P1; a 3.163, b 3.163, c 38.882, α 92.3, β 92.3, γ 90.1
Ba 0.532 0.470 0.005
Ba 0.581 0.518 0.100
Ba 0.625 0.572 0.197
Re 0.478 0.420 0.903
Re 0.834 0.780 0.620
Re 0.156 0.104 0.262
Mo 0.956 0.899 0.861
Mo 0.996 0.937 0.938
Mo 0.395 0.340 0.741
Mo 0.915 0.859 0.781
Mo 0.437 0.380 0.822
Mo 0.354 0.301 0.661
Mo 0.874 0.820 0.700
Mo 0.275 0.220 0.500
Mo 0.794 0.740 0.539
Mo 0.314 0.261 0.581
Mo 0.713 0.661 0.377
Mo 0.234 0.181 0.419
Mo 0.754 0.700 0.458
Mo 0.673 0.621 0.296
Mo 0.194 0.142 0.339
Ba has 6 or 9 neighbours at 3.16–3.76 Å; Re has 8 to 14 neighbours at 2.60–3.36 Å; Mo has 8 to 14 neighbours at 2.60–3.43 Å.

The relaxation of S837 on the coarser k-mesh, printed by the script:
step   energy/eV  volume/Å³  force/(eV/Å)  pressure/GPa  cycles
   1  -639.06267     389.82        0.4954         -1.11      56
   2  -639.11866    389.807        0.4096        -0.949      19
   3  -639.15834    389.506          0.35        -0.849      18
   4  -639.19259    388.932        0.2897        -0.711      18
   5  -639.21889    388.665        0.2385        -0.597      18
   6  -639.24068    388.241        0.1972        -0.504      18
   7  -639.25913     387.85        0.1414        -0.354      18
   8  -639.27144    387.561        0.1073        -0.277      18
   9  -639.28034    387.192        0.0444        -0.074      17
  10  -639.28348    387.122        0.0113        -0.016      17
  11   -639.3243    387.122        0.0914         0.027      34
  12  -639.32921    388.285        0.0162         0.021      16

VASP's OSZICAR for S837, on the final 11×11×1 k-mesh:
       N       E                     dE             d eps       ncg     rms          rms(c)
DAV:   1     0.652475261476E+04    0.65248E+04   -0.15649E+05 21316   0.217E+03
DAV:   2     0.537930995157E+03   -0.59868E+04   -0.57448E+04 22212   0.111E+03
DAV:   3    -0.685034461590E+03   -0.12230E+04   -0.11848E+04 33328   0.406E+02
DAV:   4    -0.812316540349E+03   -0.12728E+03   -0.11700E+03 35384   0.159E+02
DAV:   5    -0.834216733023E+03   -0.21900E+02   -0.19323E+02 37176   0.477E+01
DAV:   6    -0.837956379644E+03   -0.37396E+01   -0.34158E+01 40680   0.188E+01    0.965E+01
DAV:   7    -0.652259580219E+03    0.18570E+03   -0.68074E+01 29240   0.382E+01    0.935E+01
DAV:   8    -0.643834398815E+03    0.84252E+01   -0.50332E+01 30568   0.223E+01    0.765E+01
DAV:   9    -0.642222502031E+03    0.16119E+01   -0.33870E+01 33072   0.216E+01    0.507E+01
DAV:  10    -0.643286173788E+03   -0.10637E+01   -0.38880E+01 33640   0.234E+01    0.352E+01
DAV:  11    -0.640027100215E+03    0.32591E+01   -0.24906E+01 31438   0.182E+01    0.221E+01
DAV:  12    -0.640940633201E+03   -0.91353E+00   -0.41712E+00 37864   0.810E+00    0.181E+01
DAV:  13    -0.640932190386E+03    0.84428E-02   -0.46639E-01 40296   0.247E+00    0.176E+01
DAV:  14    -0.639524560456E+03    0.14076E+01   -0.17083E+00 34160   0.538E+00    0.171E+01
DAV:  15    -0.639476052153E+03    0.48508E-01   -0.25176E+00 36592   0.538E+00    0.132E+01
DAV:  16    -0.639400602334E+03    0.75450E-01   -0.11199E+00 33176   0.474E+00    0.101E+01
DAV:  17    -0.639464297164E+03   -0.63695E-01   -0.60081E-01 35440   0.329E+00    0.443E+00
DAV:  18    -0.639385450379E+03    0.78847E-01   -0.36965E-01 31590   0.316E+00    0.260E+00
DAV:  19    -0.639366914120E+03    0.18536E-01   -0.24426E-01 38504   0.184E+00    0.167E+00
DAV:  20    -0.639378341647E+03   -0.11428E-01   -0.63961E-02 34624   0.152E+00    0.162E+00
DAV:  21    -0.639368183492E+03    0.10158E-01   -0.37252E-02 35128   0.838E-01    0.115E+00
DAV:  22    -0.639366065773E+03    0.21177E-02   -0.20611E-02 36118   0.495E-01    0.876E-01
DAV:  23    -0.639363305824E+03    0.27599E-02   -0.11808E-02 34632   0.557E-01    0.592E-01
DAV:  24    -0.639364073368E+03   -0.76754E-03   -0.57309E-03 36206   0.322E-01    0.572E-01
DAV:  25    -0.639363332635E+03    0.74073E-03   -0.41271E-03 34024   0.322E-01    0.331E-01
DAV:  26    -0.639363339338E+03   -0.67026E-05   -0.19116E-03 37272   0.159E-01    0.274E-01
DAV:  27    -0.639363015126E+03    0.32421E-03   -0.54166E-04 33360   0.110E-01    0.242E-01
DAV:  28    -0.639362829535E+03    0.18559E-03   -0.13670E-03 32616   0.122E-01    0.185E-01
DAV:  29    -0.639362833020E+03   -0.34842E-05   -0.33827E-04 35704   0.812E-02    0.180E-01
DAV:  30    -0.639362796097E+03    0.36922E-04   -0.74457E-05 26288   0.434E-02    0.158E-01
DAV:  31    -0.639362793222E+03    0.28751E-05   -0.67056E-05 26784   0.332E-02    0.145E-01
DAV:  32    -0.639362787182E+03    0.60401E-05   -0.30612E-05 19422   0.276E-02
   1 F= -.63936279E+03 E0= -.63932926E+03  d E =-.670477E-01

S1019, as DFT relaxed it:
I4mm; a 3.163, b 3.163, c 78.218, α 90.0, β 90.0, γ 90.0
Ba 2a 0.000 0.000 0.122
Ba 2a 0.000 0.000 0.023
Ba 2a 0.500 0.500 0.073
Re 2a 0.000 0.000 0.332
Re 2a 0.000 0.000 0.293
Re 2a 0.000 0.000 0.491
Mo 2a 0.500 0.500 0.433
Mo 2a 0.000 0.000 0.452
Mo 2a 0.500 0.500 0.474
Mo 2a 0.000 0.000 0.372
Mo 2a 0.500 0.500 0.393
Mo 2a 0.000 0.000 0.412
Mo 2a 0.500 0.500 0.314
Mo 2a 0.500 0.500 0.353
Mo 2a 0.000 0.000 0.253
Mo 2a 0.500 0.500 0.274
Mo 2a 0.500 0.500 0.194
Mo 2a 0.000 0.000 0.213
Mo 2a 0.500 0.500 0.234
Mo 2a 0.500 0.500 0.155
Mo 2a 0.000 0.000 0.173
Ba has 4 or 8 neighbours at 3.16–3.40 Å; Re has 9 or 14 neighbours at 2.61–3.36 Å; Mo has 8 to 14 neighbours at 2.61–3.40 Å.

The relaxation of S1019 on the coarser k-mesh, printed by the script:
step   energy/eV  volume/Å³  force/(eV/Å)  pressure/GPa  cycles
   1   -638.7117    389.312        0.4013        -1.161      54
   2  -638.75781    391.279        0.2466         -0.02      19
   3  -638.75801    391.975        0.1679         0.235      18
   4  -638.76637    391.846        0.0332         0.015      24
   5  -638.82499    391.846        0.0984        -0.061      42
   6  -638.82792    391.204        0.0369         0.004      18

VASP's OSZICAR for S1019, on the final 11×11×1 k-mesh:
       N       E                     dE             d eps       ncg     rms          rms(c)
DAV:   1    -0.186650773827E+04   -0.18665E+04   -0.76710E+03 21392   0.112E+02    0.406E+02
DAV:   2    -0.122783185943E+04    0.63868E+03   -0.44975E+04 19520   0.156E+03    0.203E+02
DAV:   3    -0.126949834884E+04   -0.41666E+02   -0.79021E+03 22928   0.398E+02    0.157E+02
DAV:   4    -0.803989418041E+03    0.46551E+03   -0.18091E+03 21680   0.154E+02    0.128E+02
DAV:   5    -0.788300551798E+03    0.15689E+02   -0.40891E+02 21936   0.738E+01    0.158E+02
DAV:   6    -0.775863072237E+03    0.12437E+02   -0.16923E+02 22488   0.517E+01    0.131E+02
DAV:   7    -0.739063591021E+03    0.36799E+02   -0.13442E+02 20896   0.401E+01    0.112E+02
DAV:   8    -0.722068604522E+03    0.16995E+02   -0.83208E+01 21248   0.422E+01    0.106E+02
DAV:   9    -0.723379256487E+03   -0.13107E+01   -0.49919E+01 20816   0.360E+01    0.932E+01
DAV:  10    -0.710193176420E+03    0.13186E+02   -0.48332E+01 20816   0.283E+01    0.789E+01
DAV:  11    -0.692319759141E+03    0.17873E+02   -0.25200E+01 21296   0.175E+01    0.777E+01
DAV:  12    -0.677015027522E+03    0.15305E+02   -0.16597E+01 20008   0.179E+01    0.603E+01
DAV:  13    -0.650131736437E+03    0.26883E+02   -0.36041E+01 19768   0.173E+01    0.390E+01
DAV:  14    -0.647473668006E+03    0.26581E+01   -0.22350E+01 22632   0.150E+01    0.352E+01
DAV:  15    -0.649875481687E+03   -0.24018E+01   -0.12900E+01 21928   0.950E+00    0.363E+01
DAV:  16    -0.651682133600E+03   -0.18067E+01   -0.13241E+01 20600   0.795E+00    0.369E+01
DAV:  17    -0.651598834806E+03    0.83299E-01   -0.12393E+01 21768   0.821E+00    0.324E+01
DAV:  18    -0.651417442878E+03    0.18139E+00   -0.17772E+01 20143   0.102E+01    0.241E+01
DAV:  19    -0.651866110440E+03   -0.44867E+00   -0.17926E+01 20512   0.114E+01    0.186E+01
DAV:  20    -0.651064068846E+03    0.80204E+00   -0.14834E+01 20253   0.110E+01    0.171E+01
DAV:  21    -0.651281753688E+03   -0.21768E+00   -0.70229E+00 21039   0.571E+00    0.169E+01
DAV:  22    -0.655085882516E+03   -0.38041E+01   -0.58509E+00 21080   0.431E+00    0.185E+01
DAV:  23    -0.648371110767E+03    0.67148E+01   -0.51294E+00 18791   0.620E+00    0.153E+01
DAV:  24    -0.644219114280E+03    0.41520E+01   -0.28693E+00 19856   0.355E+00    0.127E+01
DAV:  25    -0.641735250981E+03    0.24839E+01   -0.29374E+00 21191   0.238E+00    0.113E+01
DAV:  26    -0.643965695003E+03   -0.22304E+01   -0.18351E+00 18384   0.254E+00    0.128E+01
DAV:  27    -0.642305084770E+03    0.16606E+01   -0.10410E+00 20046   0.219E+00    0.114E+01
DAV:  28    -0.639950393871E+03    0.23547E+01   -0.24659E+00 19808   0.259E+00    0.888E+00
DAV:  29    -0.639631756770E+03    0.31864E+00   -0.39028E-01 21536   0.154E+00    0.747E+00
DAV:  30    -0.639324004082E+03    0.30775E+00   -0.22520E-01 20376   0.866E-01    0.669E+00
DAV:  31    -0.639313581405E+03    0.10423E-01   -0.54348E-02 22062   0.747E-01    0.626E+00
DAV:  32    -0.639021691091E+03    0.29189E+00   -0.21599E-01 19280   0.998E-01    0.484E+00
DAV:  33    -0.638864911550E+03    0.15678E+00   -0.11007E+00 19551   0.197E+00    0.281E+00
DAV:  34    -0.638915669614E+03   -0.50758E-01   -0.27205E-01 19361   0.109E+00    0.284E+00
DAV:  35    -0.638929596868E+03   -0.13927E-01   -0.76927E-01 19104   0.101E+00    0.212E+00
DAV:  36    -0.638878237863E+03    0.51359E-01   -0.23771E-01 19002   0.876E-01    0.243E+00
DAV:  37    -0.638892506220E+03   -0.14268E-01   -0.87601E-02 18904   0.556E-01    0.235E+00
DAV:  38    -0.638872727452E+03    0.19779E-01   -0.40242E-02 20149   0.591E-01    0.139E+00
DAV:  39    -0.638873229389E+03   -0.50194E-03   -0.89173E-03 21144   0.290E-01    0.121E+00
DAV:  40    -0.638871573159E+03    0.16562E-02   -0.16096E-02 22032   0.198E-01    0.100E+00
DAV:  41    -0.638871815483E+03   -0.24232E-03   -0.42117E-03 18944   0.174E-01    0.790E-01
DAV:  42    -0.638874259313E+03   -0.24438E-02   -0.19765E-02 18133   0.309E-01    0.555E-01
DAV:  43    -0.638871099012E+03    0.31603E-02   -0.44000E-03 21040   0.221E-01    0.401E-01
DAV:  44    -0.638869605072E+03    0.14939E-02   -0.23695E-03 19123   0.171E-01    0.309E-01
DAV:  45    -0.638869178412E+03    0.42666E-03   -0.23482E-03 18456   0.928E-02    0.282E-01
DAV:  46    -0.638869209362E+03   -0.30950E-04   -0.53069E-04 17155   0.900E-02    0.264E-01
DAV:  47    -0.638869288462E+03   -0.79100E-04   -0.44760E-03 19088   0.177E-01    0.361E-01
DAV:  48    -0.638869078944E+03    0.20952E-03   -0.49266E-04 20151   0.878E-02    0.248E-01
DAV:  49    -0.638868991027E+03    0.87917E-04   -0.22295E-04 15248   0.423E-02    0.190E-01
DAV:  50    -0.638868982218E+03    0.88085E-05   -0.14822E-04 14967   0.407E-02    0.109E-01
DAV:  51    -0.638868906920E+03    0.75298E-04   -0.42815E-05 11200   0.284E-02    0.990E-02
DAV:  52    -0.638868974881E+03   -0.67961E-04   -0.45793E-05 11318   0.277E-02    0.852E-02
DAV:  53    -0.638868870736E+03    0.10415E-03   -0.50420E-05 10888   0.220E-02    0.553E-02
DAV:  54    -0.638868777080E+03    0.93656E-04   -0.15517E-04 12079   0.197E-02    0.206E-02
DAV:  55    -0.638868783784E+03   -0.67035E-05   -0.52255E-05 10872   0.176E-02    0.218E-02
DAV:  56    -0.638868789573E+03   -0.57897E-05   -0.11143E-05  9926   0.143E-02
   1 F= -.63886879E+03 E0= -.63882795E+03  d E =-.816872E-01

Further known sources of error: the mesh of k-points or wave vectors.
